# The linear electro-optic effect: BaSrHgPbO4, polymorph F1

The nominal charges in BaSrHgPbO4 are Ba +2, Sr +2, Hg +2, Pb +2 and O -2.

The state of this polymorph that was run is F1-1.

The modes are from r²SCAN+rVV10, and the response to a field from r²SCAN, in our DFT code.

A field changes the inverse of ε∞ by r times the field, which is the linear electro-optic effect. In a field too fast for the crystal to change its shape, r has two parts. The electrons' is −4d/n⁴ along a principal axis, from the second-harmonic tensor d that was calculated with the piezoelectricity. In pm/V, with the light's pairs xx, yy, zz, yz, xz and xy as rows and the field along x, y and z as columns, it is:

```
-1.102   0.000   0.484
-0.503   0.000   0.552
-0.647   0.000  -1.351
 0.000   0.538   0.000
 0.428   0.000  -0.712
 0.000  -0.563   0.000
```

The ions' part comes from modes that both carry a dipole p and have a Raman tensor R. A field E moves the mode by p·E/ω², which changes ε∞ by 4πR/V times that. The dipoles and tensors are those calculated for the infrared and Raman spectra. Each mode gives the following to r₄₂, the largest entry of the whole, and to its own largest entry, in pm/V:

| cm⁻¹ | Symmetry | Size of p (e/√amu) | Size of R (Å²/√amu) | To r₄₂ | Its largest |
| --- | --- | --- | --- | --- | --- |
| 44.3 | A′ | 0.0503 | 0.270 | 0.0000 | 0.5716 |
| 53.4 | A″ | 0.0460 | 0.070 | 0.0600 | 0.0628 |
| 65.6 | A′ | 0.0745 | 0.691 | 0.0000 | 0.8447 |
| 87.1 | A″ | 0.0524 | 0.117 | -0.0490 | 0.0490 |
| 87.6 | A′ | 0.1014 | 0.258 | 0.0000 | 0.2015 |
| 99.3 | A″ | 0.0303 | 0.093 | 0.0022 | 0.0238 |
| 123.0 | A′ | 0.1506 | 0.598 | 0.0000 | 0.4596 |
| 152.8 | A′ | 0.3397 | 0.217 | 0.0000 | 0.1949 |
| 174.1 | A′ | 0.1588 | 0.911 | 0.0000 | 0.4091 |
| 222.4 | A″ | 0.2933 | 1.173 | 0.5087 | 0.5087 |
| 233.8 | A′ | 0.3124 | 1.828 | 0.0000 | 0.6291 |
| 237.4 | A″ | 1.2160 | 0.756 | 0.9863 | 0.9863 |
| 259.4 | A′ | 0.8355 | 0.855 | 0.0000 | 0.8909 |
| 265.7 | A′ | 0.3631 | 1.755 | 0.0000 | 0.5344 |
| 279.0 | A″ | 0.2167 | 1.127 | -0.2117 | 0.2117 |
| 282.9 | A″ | 0.0563 | 1.085 | 0.0476 | 0.0476 |
| 332.3 | A′ | 0.5170 | 1.384 | 0.0000 | 0.7142 |
| 371.3 | A′ | 0.5570 | 0.741 | 0.0000 | 0.3502 |
| 513.3 | A′ | 0.9248 | 1.979 | 0.0000 | 0.4593 |
| 564.9 | A′ | 0.4700 | 6.050 | 0.0000 | 0.7230 |
| 606.7 | A′ | 0.6282 | 4.955 | 0.0000 | 0.6263 |

Together with the electrons' part, the tensor at zero strain is:

```
-1.554   0.000   0.067
-0.619   0.000   0.133
-0.165   0.000   0.452
 0.000   1.882   0.000
 0.866   0.000  -1.216
 0.000  -1.294   0.000
```

So r₄₂ is 0.538 from the electrons plus 1.344 from the ions, or 1.882 pm/V. The bound on d gives an error of 0.121, an error of 1.23 Å² in each atom's Raman slopes 0.678, the tests of the frequencies 0.003 and the error of ε∞ 0.022, which is 0.689 in quadrature. A slow field also strains the crystal, which adds a part that isn't included. The light's frequency is taken as zero.

The error bars are numerical, and rounded up. They leave out the functional's own error, which is usually the larger, and all effects of temperature.
